# More states and competing phases in DFT: Cs2KZn6H12Au3N6O30

DFT here is VASP in r²SCAN+rVV10.

KNO3, as DFT relaxed it:
R3m; a 5.428, b 5.428, c 8.353, α 90.0, β 90.0, γ 120.0
K 3a 0.333 0.667 0.673
N 3a 0.333 0.667 0.100
O 9b 0.467 0.533 0.098
K has 9 O at 2.76–2.84 Å; N has 3 O at 1.25 Å.

The relaxation of KNO3 on the coarser k-mesh, printed by the script:
step  energy/eV  volume/Å³  force/(eV/Å)  pressure/GPa  cycles
   1  -39.94736     75.228        0.1315         -0.52       7
   2  -39.95363     73.726        0.1337        -0.223       8
   3  -39.95886     71.242        0.0224         -0.06      10
   4  -39.95895     71.039         0.001        -0.095       9

VASP's OSZICAR for KNO3, on the final 6×6×6 k-mesh:
       N       E                     dE             d eps       ncg     rms          rms(c)
DAV:   1    -0.399585727637E+02   -0.39959E+02   -0.70693E-01  2048   0.130E+01    0.719E-01
DAV:   2    -0.399587800574E+02   -0.20729E-03   -0.33348E-02  3584   0.204E+00    0.623E-01
DAV:   3    -0.399586856617E+02    0.94396E-04   -0.10601E-03  3024   0.346E-01    0.230E-01
DAV:   4    -0.399587659378E+02   -0.80276E-04   -0.23388E-04  3536   0.158E-01    0.840E-02
DAV:   5    -0.399587804842E+02   -0.14546E-04   -0.29969E-05  2368   0.447E-02    0.133E-02
DAV:   6    -0.399587816601E+02   -0.11759E-05   -0.85925E-07  2464   0.121E-02
   1 F= -.39958782E+02 E0= -.39958782E+02  d E =-.283316E-32

ZnH2O2, as DFT relaxed it:
P212121; a 4.782, b 5.058, c 8.504, α 90.0, β 90.0, γ 90.0
Zn 4a 0.072 0.647 0.124
H 4a 0.253 0.177 0.153
H 4a 0.036 0.637 0.842
O 4a 0.179 0.316 0.224
O 4a 0.885 0.614 0.920
Zn has 4 O at 1.94–1.97 Å; H has 1 O at 0.99 Å.

The relaxation of ZnH2O2 on the coarser k-mesh, printed by the script:
step   energy/eV  volume/Å³  force/(eV/Å)  pressure/GPa  cycles
   1  -133.25684    208.891        0.0558        -0.552       9
   2  -133.26302     204.74        0.0714         0.447      12
   3  -133.26655    205.702        0.0089         -0.07      13

VASP's OSZICAR for ZnH2O2, on the final 5×5×3 k-mesh:
       N       E                     dE             d eps       ncg     rms          rms(c)
DAV:   1    -0.133445928879E+03   -0.13345E+03   -0.25053E+00  4408   0.149E+01    0.260E+00
DAV:   2    -0.133267370938E+03    0.17856E+00   -0.54634E-01  4552   0.180E+01    0.676E-01
DAV:   3    -0.133266676502E+03    0.69444E-03   -0.45007E-02  5456   0.454E+00    0.352E-01
DAV:   4    -0.133267011788E+03   -0.33529E-03   -0.69081E-03  4768   0.128E+00    0.198E-01
DAV:   5    -0.133266904571E+03    0.10722E-03   -0.15756E-03  5104   0.813E-01    0.688E-02
DAV:   6    -0.133266788746E+03    0.11582E-03   -0.45313E-04  5192   0.280E-01    0.122E-02
DAV:   7    -0.133266789923E+03   -0.11767E-05   -0.72987E-06  2960   0.529E-02
   1 F= -.13326679E+03 E0= -.13326679E+03  d E =-.202502E-14

H2O, as DFT relaxed it:
Cmc21; a 4.372, b 7.630, c 7.105, α 90.0, β 90.0, γ 90.0
H 4a 0.500 0.663 0.302
H 4a 0.500 0.539 0.481
H 8b 0.182 0.767 0.517
O 4a 0.500 0.663 0.441
O 4a 0.000 0.831 0.564
H has 1 O at 0.99 Å.

The relaxation of H2O on the coarser k-mesh, printed by the script:
step  energy/eV  volume/Å³  force/(eV/Å)  pressure/GPa  cycles
   1  -63.08097    115.137          0.06         0.472       7
   2   -63.0848    117.455        0.0548          0.08      10
   3  -63.08532    117.942        0.0105        -0.114       9
   4  -63.08541    118.516        0.0128        -0.241       9

VASP's OSZICAR for H2O, on the final 6×6×3 k-mesh:
       N       E                     dE             d eps       ncg     rms          rms(c)
DAV:   1    -0.630840471023E+02   -0.63084E+02   -0.77635E-01  2688   0.952E+00    0.685E-01
DAV:   2    -0.630844323396E+02   -0.38524E-03   -0.19281E-02  3568   0.804E-01    0.375E-01
DAV:   3    -0.630847830672E+02   -0.35073E-03   -0.95577E-04  3184   0.193E-01    0.127E-01
DAV:   4    -0.630849670563E+02   -0.18399E-03   -0.28854E-04  3584   0.969E-02    0.163E-02
DAV:   5    -0.630849896168E+02   -0.22561E-04   -0.18580E-05  3344   0.360E-02    0.429E-03
DAV:   6    -0.630849916172E+02   -0.20003E-05   -0.23607E-06  2928   0.905E-03
   1 F= -.63084992E+02 E0= -.63084992E+02  d E =-.839638E-17

ZnH4N2O8, as DFT relaxed it:
P21/c; a 5.572, b 5.909, c 8.417, α 90.0, β 90.7, γ 90.0
Zn 2d 0.500 0.500 0.000
H 4e 0.295 0.167 0.892
H 4e 0.088 0.280 0.983
N 4e 0.754 0.148 0.802
O 4e 0.937 0.076 0.742
O 4e 0.548 0.111 0.743
O 4e 0.766 0.263 0.930
O 4e 0.259 0.245 0.991
Zn has 6 O at 2.02–2.16 Å; H has 1 O at 0.97–0.98 Å; N has 3 O at 1.22–1.28 Å.

The relaxation of ZnH4N2O8 on the coarser k-mesh, printed by the script:
step   energy/eV  volume/Å³  force/(eV/Å)  pressure/GPa  cycles
   1  -197.10416    303.235        0.1675        -1.512       9
   2  -197.16373    297.203        0.1607        -1.198      12
   3  -197.22814    290.273        0.1359        -0.891      12
   4  -197.27916    283.322        0.1017        -0.576      12
   5  -197.29787    274.683         0.075         0.047      12
   6  -197.30095    276.602        0.0287         -0.21      11
   7  -197.30122    278.082        0.0188        -0.232      10
   8  -197.30215    277.148        0.0052        -0.128       9

VASP's OSZICAR for ZnH4N2O8, on the final 4×4×3 k-mesh:
       N       E                     dE             d eps       ncg     rms          rms(c)
DAV:   1    -0.197325900922E+03   -0.19733E+03   -0.36830E+00  6944   0.247E+01    0.172E+00
DAV:   2    -0.197300759416E+03    0.25142E-01   -0.42006E-01  7976   0.164E+01    0.730E-01
DAV:   3    -0.197303095754E+03   -0.23363E-02   -0.38441E-02  8640   0.186E+00    0.363E-01
DAV:   4    -0.197302346355E+03    0.74940E-03   -0.25651E-03  8784   0.130E+00    0.784E-02
DAV:   5    -0.197302362379E+03   -0.16024E-04   -0.92146E-04  8472   0.351E-01    0.250E-02
DAV:   6    -0.197302373285E+03   -0.10907E-04   -0.26823E-05  5264   0.607E-02    0.107E-02
DAV:   7    -0.197302382441E+03   -0.91554E-05   -0.10383E-05  4248   0.458E-02    0.310E-03
DAV:   8    -0.197302383605E+03   -0.11641E-05   -0.68583E-06  4080   0.636E-02
   1 F= -.19730238E+03 E0= -.19730238E+03  d E =-.406856E-22

K2ZnN4O12, as DFT relaxed it:
Cc; a 16.682, b 6.942, c 9.022, α 90.0, β 99.3, γ 90.0
K 4a 0.241 0.658 0.713
K 4a 0.441 0.129 0.650
Zn 4a 0.119 0.843 0.318
N 4a 0.166 0.828 0.020
N 4a 0.297 0.168 0.902
N 4a 0.438 0.571 0.789
N 4a 0.062 0.543 0.422
O 4a 0.304 0.073 0.790
O 4a 0.232 0.271 0.902
O 4a 0.024 0.596 0.958
O 4a 0.134 0.066 0.607
O 4a 0.426 0.731 0.844
O 4a 0.008 0.020 0.766
O 4a 0.167 0.890 0.888
O 4a 0.080 0.445 0.790
O 4a 0.348 0.830 0.517
O 4a 0.381 0.544 0.252
O 4a 0.083 0.317 0.009
O 4a 0.196 0.328 0.557
K has 9 O at 2.69–3.19 Å; Zn has 6 O at 2.06–2.21 Å; N has 3 O at 1.22–1.29 Å.

The relaxation of K2ZnN4O12 on the coarser k-mesh, printed by the script:
step   energy/eV  volume/Å³  force/(eV/Å)  pressure/GPa  cycles
   1  -293.27203    552.357        0.2282        -1.021      10
   2  -293.34905    541.381        0.2486        -0.668      12
   3  -293.42843    525.841        0.1616        -0.246      12
   4  -293.41194     510.29        0.2562        -0.114      11
   5  -293.44085    513.164        0.1063        -0.027      12
   6  -293.43494    512.284        0.2702        -0.081      11
   7  -293.44632    516.585        0.0834         -0.09      12
   8   -293.4471    516.662        0.0831        -0.155      11
   9  -293.44997    515.192        0.0712        -0.137      11
  10   -293.4491    514.836        0.0794        -0.056      10
  11  -293.45143    515.473        0.0278        -0.104      10

VASP's OSZICAR for K2ZnN4O12, on the final 4×3×3 k-mesh:
       N       E                     dE             d eps       ncg     rms          rms(c)
DAV:   1    -0.293464222670E+03   -0.29346E+03   -0.61087E+00  9064   0.242E+01    0.219E+00
DAV:   2    -0.293450021804E+03    0.14201E-01   -0.68855E-01 11000   0.134E+01    0.145E+00
DAV:   3    -0.293453748650E+03   -0.37268E-02   -0.73817E-02 11504   0.185E+00    0.893E-01
DAV:   4    -0.293452517286E+03    0.12314E-02   -0.11004E-02 11712   0.132E+00    0.135E-01
DAV:   5    -0.293452410719E+03    0.10657E-03   -0.29919E-03 11192   0.600E-01    0.935E-02
DAV:   6    -0.293452433265E+03   -0.22545E-04   -0.47159E-04 11696   0.154E-01    0.520E-02
DAV:   7    -0.293452412108E+03    0.21156E-04   -0.10042E-04  9264   0.773E-02    0.194E-02
DAV:   8    -0.293452395863E+03    0.16246E-04   -0.18164E-05  5616   0.477E-02    0.639E-03
DAV:   9    -0.293452391834E+03    0.40289E-05   -0.13033E-05  5200   0.290E-02
   1 F= -.29345239E+03 E0= -.29345239E+03  d E =-.680649E-28
